# A search for the first reaction for S8: Fe2CN2O

Its self-consistent runs, the preliminary ones and those for corrections included. Energies and band edges depend on the cutoff and k-points, and different programs and functionals share no zero
| Program | Functional | Cutoff (eV) | Cell | Å³/atom | k-points | Energy (eV) | Pressure (GPa) | Largest force (eV/Å) |
| --- | --- | --- | --- | --- | --- | --- | --- | --- |
| VASP | r2scan+rvv10 (spin) | 500 | N4 | 22.291 | 15 | −36.05273 |  | 0.8849 |
| VASP | r2scan+rvv10 | 600 | N4 | 20.298 | 9 | −36.10098 | 0.019 | 0.0264 |
| VASP | r2scan+rvv10 | 600 | N4 | 20.020 | 9 | −36.10134 | 0.048 | 0.0305 |
| VASP | r2scan+rvv10 | 600 | N4 | 20.020 | 39 | −36.10165 | −0.016 | 0.0299 |
| VASP | r2scan+rvv10 (spin) | 500 | Fe1N1 | 9.249 | 16 | −24.28731 |  | 0.0000 |
| VASP | r2scan+rvv10 (spin) | 600 | Fe1N1 | 9.149 | 47 | −24.37479 | 0.122 | 0.0000 |
| VASP | r2scan+rvv10 (spin) | 600 | Fe1N1 | 9.149 | 47 | −24.37478 | 0.127 | 0.0000 |
| VASP | r2scan+rvv10 (spin) | 500 | Fe1N1 | 9.149 | 84 | −24.30149 |  | 0.0000 |
| VASP | r2scan+rvv10 | 500 | Fe1N1 | 9.149 | 84 | −24.30149 |  | 0.0000 |
| VASP | r2scan+rvv10 (spin) | 500 | Fe2N2 | 9.149 | 144 | −48.42836 |  | 0.0000 |
| VASP | r2scan+rvv10 | 500 | Fe1N1 | 9.149 | 104 | −24.29823 |  | 0.0000 |
| VASP | r2scan+rvv10 (spin) | 500 | Fe2N2 | 9.149 | 144 | −48.59631 |  | 0.0002 |
| VASP | r2scan+rvv10 (spin) | 500 | Fe4N4 | 9.149 | 89 | −97.19384 |  | 0.0000 |
| VASP | r2scan+rvv10 | 500 | Fe1N1 | 9.149 | 119 | −24.29937 |  | 0.0000 |
| VASP | r2scan+rvv10 (spin) | 500 | Fe4N4 | 9.149 | 98 | −97.19507 |  | 0.0007 |
| VASP | r2scan+rvv10 (spin) | 500 | Fe4N4 | 9.149 | 111 | −97.19343 |  | 0.0062 |
| VASP | r2scan+rvv10 | 500 | Fe1N1 | 9.149 | 145 | −24.29866 |  | 0.0000 |
| VASP | r2scan+rvv10 (spin) | 500 | Fe1N1 | 10.441 | 72 | −23.88337 |  | 0.0000 |
| VASP | r2scan+rvv10 (spin) | 500 | Fe2N2 | 10.441 | 100 | −49.00031 |  | 0.0000 |
| VASP | r2scan+rvv10 (spin) | 600 | Fe2N2 | 10.825 | 30 | −49.18834 | −0.010 | 0.0000 |
| VASP | r2scan+rvv10 (spin) | 600 | Fe2N2 | 10.807 | 30 | −49.18868 | 0.009 | 0.0000 |
| VASP | r2scan+rvv10 (spin) | 600 | Fe2N2 | 10.807 | 245 | −49.18965 | 0.109 | 0.0000 |
| VASP | r2scan+rvv10 | 600 | Fe1N1 | 9.149 | 195 | −24.37834 | 0.110 | 0.0000 |
| VASP | r2scan+rvv10 (spin) | 500 | Fe1N1 | 10.808 | 72 | −23.89356 |  | 0.0000 |
| VASP | r2scan+rvv10 (spin) | 500 | Fe2N2 | 10.808 | 100 | −49.03293 |  | 0.0000 |
| VASP | r2scan+rvv10 (spin) | 500 | Fe2N2 | 10.808 | 98 | −48.71783 |  | 1.1766 |
| VASP | r2scan+rvv10 (spin) | 600 | Fe2N2 | 10.903 | 28 | −49.03655 | −0.090 | 0.0397 |
| VASP | r2scan+rvv10 (spin) | 600 | Fe2N2 | 10.903 | 58 | −49.03649 | −0.085 | 0.0393 |
| VASP | r2scan+rvv10 (spin) | 500 | Fe6O8 | 10.751 | 4 | −159.30043 |  | 0.0158 |
| VASP | r2scan+rvv10 (spin) | 600 | Fe6O8 | 10.684 | 8 | −159.68650 | 0.069 | 0.0109 |
| VASP | r2scan+rvv10 | 500 | Fe6O8 | 10.684 | 10 | −150.12414 |  | 0.5144 |
| VASP | r2scan+rvv10 (spin) | 500 | Fe6O8 | 10.684 | 10 | −159.29487 |  | 0.0166 |
| VASP | r2scan+rvv10 (spin) | 500 | Fe6O8 | 10.684 | 18 | −159.90878 |  | 0.4779 |
| VASP | r2scan+rvv10 (spin) | 500 | Fe6O8 | 10.684 | 10 | −160.63191 |  | 0.5366 |
| VASP | r2scan+rvv10 (spin) | 600 | Fe6O8 | 10.342 | 8 | −161.18674 | −0.220 | 0.0021 |
| VASP | r2scan+rvv10 (spin) | 600 | Fe6O8 | 10.342 | 20 | −161.19272 | −0.548 | 0.0293 |
| VASP | r2scan+rvv10 (spin) | 500 | Al10O16 | 9.125 | 8 | −240.58110 |  | 0.3450 |
| VASP | r2scan+rvv10 (spin) | 600 | Al10O16 | 9.067 | 8 | −240.60409 | 0.070 | 0.0062 |
| VASP | r2scan+rvv10 | 500 | Al10O16 | 9.067 | 10 | −240.20854 |  | 0.4591 |
| VASP | r2scan+rvv10 (spin) | 500 | Al10O16 | 9.067 | 10 | −240.61187 |  | 0.0062 |
| VASP | r2scan+rvv10 (spin) | 500 | Al10O16 | 9.067 | 10 | −240.59540 |  | 0.0713 |
| VASP | r2scan+rvv10 (spin) | 500 | Al10O16 | 9.067 | 18 | −240.59589 |  | 0.0715 |
| VASP | r2scan+rvv10 (spin) | 600 | Al10O16 | 9.067 | 24 | −240.60616 | 0.078 | 0.0064 |
| VASP | r2scan+rvv10 (spin) | 500 | Al4O6 | 8.514 | 13 | −95.09788 |  | 0.0294 |
| VASP | r2scan+rvv10 | 600 | Al4O6 | 8.441 | 10 | −95.10422 | 0.030 | 0.0027 |
| VASP | r2scan+rvv10 | 600 | Al4O6 | 8.441 | 32 | −95.10554 | 0.064 | 0.0028 |
| VASP | r2scan+rvv10 (spin) | 500 | Al4O6 | 9.364 | 20 | −94.79500 |  | 0.0631 |
| VASP | r2scan+rvv10 | 600 | Al4O6 | 9.300 | 13 | −94.79479 | 0.026 | 0.0050 |
| VASP | r2scan+rvv10 | 600 | Al4O6 | 9.300 | 69 | −94.79678 | 0.013 | 0.0050 |
| VASP | r2scan+rvv10 (spin) | 500 | Al16O24 | 8.998 | 8 | −379.15759 |  | 0.0680 |
| VASP | r2scan+rvv10 | 600 | Al16O24 | 8.921 | 6 | −379.18509 | −0.020 | 0.0148 |
| VASP | r2scan+rvv10 | 600 | Al16O24 | 8.921 | 18 | −379.18873 | 0.034 | 0.0150 |
| VASP | r2scan+rvv10 (spin) | 500 | Al4Fe2O8 | 9.560 | 8 | −141.68528 |  | 0.0496 |
| VASP | r2scan+rvv10 (spin) | 600 | Al4Fe2O8 | 9.540 | 8 | −141.79797 | 0.143 | 0.0031 |
| VASP | r2scan+rvv10 | 500 | Al4Fe2O8 | 9.540 | 10 | −136.05311 |  | 0.4155 |
| VASP | r2scan+rvv10 (spin) | 500 | Al4Fe2O8 | 9.540 | 10 | −141.68658 |  | 0.0226 |
| VASP | r2scan+rvv10 (spin) | 500 | Al4Fe2O8 | 9.540 | 10 | −141.73748 |  | 0.0274 |
| VASP | r2scan+rvv10 (spin) | 500 | Al8Fe4O16 | 9.540 | 10 | −283.35456 |  | 0.0425 |
| VASP | r2scan+rvv10 (spin) | 500 | Al4Fe2O8 | 9.540 | 11 | −141.68583 |  | 0.0215 |
| VASP | r2scan+rvv10 (spin) | 500 | Al4Fe2O8 | 9.539 | 13 | −142.06974 |  | 0.2538 |
| VASP | r2scan+rvv10 (spin) | 500 | Al4Fe2O8 | 9.540 | 8 | −141.69009 |  | 0.0259 |
| VASP | r2scan+rvv10 (spin) | 500 | Al4Fe2O8 | 9.539 | 13 | −142.01152 |  | 0.3011 |
| VASP | r2scan+rvv10 (spin) | 500 | Al4Fe2O8 | 9.539 | 13 | −141.63885 |  | 0.2898 |
| VASP | r2scan+rvv10 (spin) | 500 | Al4Fe2O8 | 9.539 | 13 | −141.63683 |  | 0.3172 |
| VASP | r2scan+rvv10 (spin) | 500 | Al4Fe2O8 | 9.539 | 13 | −142.12373 |  | 0.2497 |
| VASP | r2scan+rvv10 (spin) | 500 | Al4Fe2O8 | 9.539 | 13 | −142.06545 |  | 0.2978 |
| VASP | r2scan+rvv10 (spin) | 500 | Al4Fe2O8 | 9.539 | 13 | −141.69030 |  | 0.3112 |
| VASP | r2scan+rvv10 (spin) | 500 | Al4Fe2O8 | 9.539 | 13 | −141.68825 |  | 0.3399 |
| VASP | r2scan+rvv10 (spin) | 600 | Al4Fe2O8 | 9.542 | 12 | −142.25938 | 0.021 | 0.0046 |
| VASP | r2scan+rvv10 (spin) | 500 | Al4Fe2O8 | 9.542 | 12 | −142.09752 |  | 0.0411 |
| VASP | r2scan+rvv10 (spin) | 500 | Al4Fe2O8 | 9.542 | 12 | −142.15054 |  | 0.0305 |
| VASP | r2scan+rvv10 (spin) | 500 | Al8Fe4O16 | 9.542 | 14 | −284.22907 |  | 0.0499 |
| VASP | r2scan+rvv10 (spin) | 500 | Al4Fe2O8 | 9.542 | 13 | −142.09420 |  | 0.0420 |
| VASP | r2scan+rvv10 (spin) | 500 | Fe2N2 | 9.892 | 21 | −47.95422 |  | 0.6244 |
| VASP | r2scan+rvv10 (spin) | 600 | Fe2N2 | 9.209 | 24 | −48.27716 | 0.269 | 0.0051 |
| VASP | r2scan+rvv10 (spin) | 600 | Fe2N2 | 9.201 | 24 | −48.27719 | 0.289 | 0.0010 |
| VASP | r2scan+rvv10 (spin) | 500 | Fe2N2 | 9.209 | 64 | −48.10618 |  | 0.1181 |
| VASP | r2scan+rvv10 | 500 | Fe2N2 | 9.209 | 64 | −48.10619 |  | 0.1168 |
| VASP | r2scan+rvv10 (spin) | 500 | Fe2N2 | 9.209 | 64 | −48.10618 |  | 0.1180 |
| VASP | r2scan+rvv10 (spin) | 500 | Fe4N4 | 9.209 | 100 | −96.13787 |  | 0.7965 |
| VASP | r2scan+rvv10 | 500 | Fe2N2 | 9.209 | 76 | −48.10175 |  | 0.2082 |
| VASP | r2scan+rvv10 (spin) | 500 | Fe4N4 | 9.209 | 100 | −96.41500 |  | 0.1872 |
| VASP | r2scan+rvv10 (spin) | 500 | Fe4N4 | 9.209 | 58 | −96.20117 |  | 0.1547 |
| VASP | r2scan+rvv10 | 500 | Fe2N2 | 9.209 | 80 | −48.10076 |  | 0.1528 |
| VASP | r2scan+rvv10 (spin) | 500 | Fe8N8 | 9.209 | 56 | −192.96241 |  | 0.3089 |
| VASP | r2scan+rvv10 (spin) | 500 | Fe2N2 | 10.509 | 64 | −47.64510 |  | 0.3422 |
| VASP | r2scan+rvv10 (spin) | 500 | Fe2N2 | 10.509 | 64 | −48.30857 |  | 1.2241 |
| VASP | r2scan+rvv10 (spin) | 500 | Fe4N4 | 10.509 | 80 | −97.18745 |  | 0.9866 |
| VASP | r2scan+rvv10 (spin) | 500 | Fe2N2 | 10.509 | 64 | −47.64344 |  | 0.3989 |
| VASP | r2scan+rvv10 (spin) | 600 | Fe8N8 | 10.937 | 12 | −196.48118 | 0.028 | 0.0046 |
| VASP | r2scan+rvv10 (spin) | 600 | Fe8N8 | 10.940 | 12 | −196.48316 | 0.067 | 0.0055 |
| VASP | r2scan+rvv10 (spin) | 600 | Fe4N4 | 10.954 | 24 | −98.18368 | 0.075 | 0.0197 |
| VASP | r2scan+rvv10 (spin) | 600 | Fe4N4 | 10.961 | 16 | −98.18805 | −0.026 | 0.0096 |
| VASP | r2scan+rvv10 (spin) | 600 | Fe2N2 | 11.176 | 24 | −48.77610 | 0.001 | 0.0126 |
| VASP | r2scan+rvv10 (spin) | 600 | Fe8N8 | 10.940 | 30 | −196.48268 | −0.023 | 0.0060 |
| VASP | r2scan+rvv10 (spin) | 600 | Fe4N4 | 10.961 | 52 | −98.18451 | −0.018 | 0.0086 |
| VASP | r2scan+rvv10 (spin) | 500 | Fe2N2 | 10.940 | 56 | −47.61835 |  | 0.2284 |
| VASP | r2scan+rvv10 (spin) | 500 | Fe2N2 | 10.940 | 56 | −48.43897 |  | 1.1967 |
| VASP | r2scan+rvv10 (spin) | 500 | Fe4N4 | 10.940 | 72 | −97.27843 |  | 1.0286 |
| VASP | r2scan+rvv10 (spin) | 500 | Fe8N8 | 10.940 | 56 | −195.85544 |  | 0.1720 |
| VASP | r2scan+rvv10 (spin) | 500 | Fe2N2 | 10.940 | 76 | −47.62039 |  | 0.2106 |
| VASP | r2scan+rvv10 (spin) | 500 | Fe4N4 | 10.940 | 72 | −97.87004 |  | 0.2216 |
| VASP | r2scan+rvv10 (spin) | 600 | Fe2N2 | 11.173 | 24 | −48.77828 | −0.015 | 0.0126 |
| VASP | r2scan+rvv10 (spin) | 600 | Fe2N2 | 11.173 | 56 | −48.77708 | −0.053 | 0.0129 |
| VASP | r2scan+rvv10 (spin) | 500 | Al2Fe4O8 | 10.019 | 8 | −150.90677 |  | 0.1053 |
| VASP | r2scan+rvv10 (spin) | 600 | Al2Fe4O8 | 10.012 | 8 | −151.15062 | 0.111 | 0.0072 |
| VASP | r2scan+rvv10 | 500 | Al2Fe4O8 | 10.012 | 10 | −145.28447 |  | 1.8045 |
| VASP | r2scan+rvv10 (spin) | 500 | Al2Fe4O8 | 10.012 | 10 | −150.89897 |  | 0.0181 |
| VASP | r2scan+rvv10 (spin) | 500 | Al2Fe4O8 | 10.012 | 18 | −150.73631 |  | 0.1831 |
| VASP | r2scan+rvv10 (spin) | 500 | Al4Fe8O16 | 10.012 | 15 | −301.57378 |  | 0.1472 |
| VASP | r2scan+rvv10 (spin) | 500 | Al2Fe4O8 | 10.012 | 11 | −150.90359 |  | 0.0156 |
| VASP | r2scan+rvv10 | 600 | Al2Fe4O8 | 8.999 | 8 | −147.04755 | −0.218 | 0.0206 |
| VASP | r2scan+rvv10 (spin) | 600 | Al2Fe4O8 | 10.012 | 20 | −151.14888 | −0.033 | 0.0270 |
| VASP | r2scan+rvv10 | 600 | Al2Fe4O8 | 8.999 | 20 | −147.04327 | −0.336 | 0.0227 |
| VASP | r2scan+rvv10 (spin) | 500 | Al11N1O15 | 9.184 | 13 | −255.15060 |  | 0.1140 |
| VASP | r2scan+rvv10 | 600 | Al11N1O15 | 9.114 | 10 | −255.16419 | 0.061 | 0.0101 |
| VASP | r2scan+rvv10 | 600 | Al11N1O15 | 9.114 | 46 | −255.16653 | 0.035 | 0.0098 |
| VASP | r2scan+rvv10 (spin) | 500 | Fe4O6 | 10.229 | 13 | −111.10627 |  | 0.0813 |
| VASP | r2scan+rvv10 (spin) | 600 | Fe4O6 | 10.246 | 13 | −111.38241 | 0.034 | 0.0098 |
| VASP | r2scan+rvv10 (spin) | 600 | Fe4O6 | 10.246 | 32 | −111.38109 | 0.055 | 0.0086 |
| VASP | r2scan+rvv10 | 500 | Fe4O6 | 10.246 | 16 | −105.29648 |  | 0.7255 |
| VASP | r2scan+rvv10 (spin) | 500 | Fe4O6 | 10.246 | 16 | −111.11300 |  | 0.0346 |
| VASP | r2scan+rvv10 (spin) | 500 | Fe4O6 | 10.246 | 16 | −112.62834 |  | 0.1561 |
| VASP | r2scan+rvv10 (spin) | 500 | Fe4O6 | 10.246 | 16 | −112.04522 |  | 0.2170 |
| VASP | r2scan+rvv10 (spin) | 500 | Fe4O6 | 10.246 | 16 | −111.85768 |  | 0.4342 |
| VASP | r2scan+rvv10 (spin) | 500 | Fe8O12 | 10.246 | 20 | −223.94568 |  | 0.2150 |
| VASP | r2scan+rvv10 (spin) | 500 | Fe8O12 | 10.246 | 20 | −224.32247 |  | 0.3780 |
| VASP | r2scan+rvv10 (spin) | 600 | Fe4O6 | 9.866 | 6 | −113.00784 | 0.116 | 0.0030 |
| VASP | r2scan+rvv10 (spin) | 500 | Fe6O8 | 10.750 | 4 | −159.30087 |  | 0.0316 |
| VASP | r2scan+rvv10 (spin) | 600 | Fe6O8 | 10.683 | 8 | −159.68686 | −0.017 | 0.0126 |
| VASP | r2scan+rvv10 | 500 | Fe6O8 | 10.683 | 10 | −150.12864 |  | 0.5135 |
| VASP | r2scan+rvv10 (spin) | 500 | Fe6O8 | 10.683 | 10 | −159.29549 |  | 0.0145 |
| VASP | r2scan+rvv10 (spin) | 500 | Fe6O8 | 10.683 | 18 | −159.90998 |  | 0.4772 |
| VASP | r2scan+rvv10 (spin) | 500 | Fe6O8 | 10.683 | 10 | −160.63379 |  | 0.5348 |
| VASP | r2scan+rvv10 (spin) | 600 | Fe6O8 | 10.318 | 8 | −161.19085 | −0.052 | 0.0048 |
| VASP | r2scan+rvv10 (spin) | 600 | Fe6O8 | 10.318 | 20 | −161.19172 | −0.028 | 0.0318 |
